# Thermal expansion and heat capacity: K2Na2Ca10Ag3HgCl28, polymorph S56

The nominal charges in K2Na2Ca10Ag3HgCl28 are K +1, Na +1, Ca +2, Ag +1, Hg +1 and Cl -1.

Thermal expansion and heat capacity of polymorph S56, from harmonic phonons in the learned potential
| At 300 K | Value | Error bar | The bar covers |
| --- | --- | --- | --- |
| Volume expansion, first order (10⁻⁶/K) | 55.3 | ±4.9 | supercell, mesh and strain; the two theories |
| Volume expansion, quasi-harmonic over volume (10⁻⁶/K) | 54.6 | ±0.7 | the two theories |
| Grüneisen parameter, αBV/Cv | 1.10 | ±0.12 | supercell, mesh and strain; the two theories |
| Cp (J/(K mol of atoms)) | 24.21 | ±0.11 | supercell, mesh and strain; the expansion's bar |
| Vibrational entropy (J/(K mol of atoms)) | 38.65 | ±0.01 | supercell, mesh and strain |
| Static bulk modulus (GPa) | 30.1 | ±0.6 | supercell, mesh and strain |
| Bulk modulus, quasi-harmonic over volume (GPa) | 26.9 | not calculated | nothing |
| Cp (J/(g K)) | 0.545 | ±0.003 | supercell, mesh and strain; the expansion's bar |
| Debye temperature of the hot limit, from the mean square frequency (K) | 304 | not calculated | nothing |

Linear expansion of S56 at 300 K, to first order (10⁻⁶/K)
| Run | Along a | Along b | Along c | Least principal value | Middle | Greatest |
| --- | --- | --- | --- | --- | --- | --- |
| Main | 13.3 | 30.8 | 11.2 | 11.2 | 12.9 | 31.2 |
| Repeated with other settings | 9.0 | 27.7 | 13.7 | 3.3 | 11.4 | 35.7 |

Against temperature
| T (K) | Volume expansion, first order (10⁻⁶/K) | Volume expansion, quasi-harmonic over volume (10⁻⁶/K) | Cp, first order (J/(g K)) | Bulk modulus, quasi-harmonic over volume (GPa) |
| --- | --- | --- | --- | --- |
| 100 | 36.9 | 37.1 | 0.389 | 28.3 |
| 200 | 51.5 | 51.0 | 0.510 | 27.6 |
| 300 | 55.3 | 54.6 | 0.545 | 26.9 |
| 400 | 56.8 | 55.8 | 0.561 | 26.3 |
| 600 | 57.9 | 56.0 | 0.578 | 25.3 |
| 900 | 58.4 | 54.2 | 0.595 | 24.1 |

Sources of the error bar on the first-order volume expansion of S56, added in quadrature
| Source | Arithmetic | Change (10⁻⁶/K) |
| --- | --- | --- |
| supercell, mesh and strain | 50.39 − 55.29 | −4.90 |
| the two theories | 54.64 − 55.29 | −0.65 |

Limits and warnings
No bar covers anharmonicity beyond the quasi-harmonic level or the functional's error. Over all directions, the two runs' linear expansions of S56 differ by up to 14.8 × 10⁻⁶/K, or 74% of the range of the main run's principal values, so the anisotropy isn't resolved.
The potential has no spins, so magnetic order, its heat capacity and its coupling to the lattice are left out.
In S56 43% of the rms force at 300 K isn't harmonic, so its values at that temperature and above are rough.
For Ag in S56 41% of the rms force isn't harmonic at 100 K, so that element's motion is rough from there.
No separate long-range electric term is added to the phonons, so the splitting of longitudinal from transverse optical modes is missing at Γ and rough near it.
Values above room temperature assume that the phase survives.

Wall time and hardware
The relaxation and the phonons at rest, under strain and at each volume, with their tests, in the learned potential, for S56 (46 atoms in the cell): 92 s on one H100 and 20 CPU cores, both shared with up to five other calculations.


Relaxed in the learned potential, S56 has the same structure as S68, with no atom over 0.01 Å from its counterpart. So these
  values are that one structure's, and can't tell those polymorphs apart.



